# A search for the first decomposition for S15: Ca2GaBr3O10

Its self-consistent runs, the preliminary ones and those for corrections included. Energies and band edges depend on the cutoff and k-points, and different programs and functionals share no zero
| Program | Functional | Cutoff (eV) | Cell | Å³/atom | k-points | Energy (eV) | Pressure (GPa) | Largest force (eV/Å) |
| --- | --- | --- | --- | --- | --- | --- | --- | --- |
| VASP | r2scan+rvv10 (spin) | 500 | O8 | 12.975 | 12 | −45.84282 |  | 0.6843 |
| VASP | r2scan+rvv10 (spin) | 600 | O8 | 16.454 | 12 | −46.56325 | 0.070 | 0.0352 |
| VASP | r2scan+rvv10 (spin) | 600 | O8 | 16.393 | 9 | −46.56359 | 0.007 | 0.0042 |
| VASP | r2scan+rvv10 | 500 | O8 | 16.393 | 9 | −40.87265 |  | 0.2181 |
| VASP | r2scan+rvv10 (spin) | 500 | O8 | 16.393 | 9 | −46.54343 |  | 0.1065 |
| VASP | r2scan+rvv10 (spin) | 500 | O8 | 16.393 | 9 | −46.54144 |  | 0.0978 |
| VASP | r2scan+rvv10 (spin) | 500 | O16 | 16.393 | 9 | −93.06973 |  | 0.0946 |
| VASP | r2scan+rvv10 (spin) | 500 | O16 | 16.393 | 10 | −93.08538 |  | 0.0902 |
| VASP | r2scan+rvv10 (spin) | 600 | O8 | 16.393 | 26 | −46.56325 | −0.108 | 0.0045 |
| VASP | r2scan+rvv10 (spin) | 500 | O8 | 12.975 | 24 | −45.84319 |  | 0.6848 |
| VASP | r2scan+rvv10 (spin) | 500 | O8 | 12.975 | 24 | −46.15198 |  | 0.6853 |
| VASP | r2scan+rvv10 (spin) | 500 | O16 | 12.975 | 22 | −92.15458 |  | 0.7489 |
| VASP | r2scan+rvv10 (spin) | 500 | Br2Ca1O1 | 24.312 | 18 | −50.49005 |  | 0.1388 |
| VASP | r2scan+rvv10 | 600 | Br2Ca1O1 | 23.500 | 14 | −50.50792 | −0.035 | 0.0073 |
| VASP | r2scan+rvv10 | 600 | Br2Ca1O1 | 23.500 | 59 | −50.51127 | −0.054 | 0.0078 |
| VASP | r2scan+rvv10 (spin) | 500 | Br2Ca2Ga2O4 | 17.071 | 12 | −119.01819 |  | 0.1090 |
| VASP | r2scan+rvv10 | 600 | Br2Ca2Ga2O4 | 16.791 | 11 | −119.05224 | 0.014 | 0.0177 |
| VASP | r2scan+rvv10 | 600 | Br2Ca2Ga2O4 | 16.791 | 39 | −119.05462 | −0.018 | 0.0177 |
| VASP | r2scan+rvv10 (spin) | 500 | Ca1Br2 | 35.056 | 20 | −44.69833 |  | 0.0141 |
| VASP | r2scan+rvv10 | 600 | Ca1Br2 | 32.363 | 12 | −44.72710 | −0.009 | 0.0013 |
| VASP | r2scan+rvv10 | 600 | Ca1Br2 | 32.318 | 12 | −44.72714 | −0.000 | 0.0004 |
| VASP | r2scan+rvv10 | 600 | Ca1Br2 | 32.318 | 60 | −44.73030 | −0.004 | 0.0032 |
| VASP | r2scan+rvv10 (spin) | 500 | Ca2Br4 | 33.044 | 10 | −89.39726 |  | 0.0088 |
| VASP | r2scan+rvv10 | 600 | Ca2Br4 | 32.119 | 9 | −89.41488 | 0.013 | 0.0070 |
| VASP | r2scan+rvv10 | 600 | Ca2Br4 | 32.119 | 30 | −89.42229 | 0.006 | 0.0086 |
| VASP | r2scan+rvv10 (spin) | 500 | Ca4Ga8O16 | 10.288 | 9 | −297.17270 |  | 0.1290 |
| VASP | r2scan+rvv10 | 600 | Ca4Ga8O16 | 10.210 | 8 | −297.22159 | 0.035 | 0.0316 |
| VASP | r2scan+rvv10 | 600 | Ca4Ga8O16 | 10.210 | 24 | −297.23031 | 0.102 | 0.0323 |
| VASP | r2scan+rvv10 (spin) | 500 | Ca2Br4O12 | 14.386 | 10 | −158.33636 |  | 0.1117 |
| VASP | r2scan+rvv10 | 600 | Ca2Br4O12 | 14.059 | 7 | −158.37343 | 0.026 | 0.0184 |
| VASP | r2scan+rvv10 | 600 | Ca2Br4O12 | 14.059 | 33 | −158.37355 | 0.022 | 0.0193 |

Further known sources of error: forms, sites, paths or phases that the search missed.
